# Thermoelectric transport: Na3LiGa2Cu3Ag3I12, polymorph S110

The nominal charges in Na3LiGa2Cu3Ag3I12 are Na +1, Li +1, Ga +1, Cu +1, Ag +1 and I -1.

Seebeck coefficient from the bands alone at 300 K, by net doping, for S110 with a gap of 2.96 eV, in μV/K (VASP, r²SCAN without spin–orbit coupling; BoltzTraP2; ± is the largest change with a tenth of the k-points left out)
| State | Carriers | 10¹⁸ per cm³ | 10¹⁹ | 10²⁰ | 10¹⁹, with the rate following the density of states |
| --- | --- | --- | --- | --- | --- |
| S110 | holes | +499 | +301 ± 1 | +120 | +270 |
| S110 | electrons | −547 | −348 ± 1 | −150 | −350 |

No power factor or zT
Neither is given for holes and electrons, since their scattering wasn't calculated.
